# Phonons of K4MnBr6 in DFT: K5Mn5Se3Br9

Calculated with VASP (r²SCAN+rVV10) and phonopy.

## The displacements

| Run | Atom | Displacement (Å) | Energy above the undisplaced cell (meV) | Restoring force over displacement (eV/Å²) | Electronic steps |
| --- | --- | --- | --- | --- | --- |
| 1 | K 1 | 0.0000 0.0115 0.0164 | 0.65 | 3.172 | 21 |
| 2 | K 5 | 0.0100 −0.0173 0.0000 | 0.36 | 1.763 | 21 |
| 3 | K 5 | 0.0000 0.0115 0.0164 | 0.28 | 1.295 | 20 |
| 4 | Mn 17 | 0.0000 0.0115 0.0164 | 0.87 | 4.268 | 22 |
| 5 | Br 21 | 0.0100 −0.0173 0.0000 | 0.47 | 2.171 | 20 |
| 6 | Br 21 | 0.0100 0.0173 0.0000 | 0.68 | 3.385 | 23 |
| 7 | Br 21 | 0.0000 0.0115 0.0164 | 0.59 | 2.928 | 22 |
| 8 | K 5 | −0.0100 0.0173 0.0000 | 0.37 | 1.736 | 23 |
| 9 | K 5 | 0.0000 −0.0115 −0.0164 | 0.27 | 1.294 | 24 |
| 10 | Br 21 | −0.0100 0.0173 0.0000 | 0.44 | 2.188 | 20 |
| 11 | Br 21 | −0.0100 −0.0173 0.0000 | 0.71 | 3.421 | 20 |
| 12 | Br 21 | 0.0000 −0.0115 −0.0164 | 0.62 | 3.029 | 23 |
| 13 | K 1 | 0.0000 −0.0115 −0.0164 | 0.65 | 3.179 | 25 |
| 14 | Mn 17 | 0.0000 −0.0115 −0.0164 | 0.87 | 4.268 | 23 |

## The run that the report quotes

```
DAV:  17    -0.586908996167E+03    0.29014E-04   -0.72846E-05  1736   0.837E-02    0.228E-02
DAV:  18    -0.586908996163E+03    0.41910E-08   -0.20043E-05  1104   0.503E-02    0.126E-02
DAV:  19    -0.586909020134E+03   -0.23971E-04   -0.18071E-05  1248   0.198E-02    0.646E-03
DAV:  20    -0.586909026428E+03   -0.62943E-05   -0.26123E-06   824   0.146E-02    0.283E-03
DAV:  21    -0.586909030304E+03   -0.38759E-05   -0.11330E-06   784   0.144E-02    0.132E-03
DAV:  22    -0.586909032035E+03   -0.17309E-05   -0.94491E-07   784   0.120E-02    0.956E-04
DAV:  23    -0.586909031035E+03    0.10001E-05   -0.70710E-07   760   0.109E-02
   1 F= -.58690903E+03 E0= -.58690903E+03  d E =-.184209E-16  mag=    20.0001
```

```
  FREE ENERGIE OF THE ION-ELECTRON SYSTEM (eV)
  ---------------------------------------------------
  free  energy   TOTEN  =      -586.90903103 eV

  energy  without entropy=     -586.90903103  energy(sigma->0) =     -586.90903103
 POSITION                                       TOTAL-FORCE (eV/Angst)
 -----------------------------------------------------------------------------------
      6.24861      3.60764      1.28686        -0.000056      0.002901     -0.008529
      6.24861     -3.60764      6.43432        -0.000197     -0.000784      0.000476
      6.24861     10.82291      3.86059         0.000011      0.002924     -0.009223
      6.24861      3.60764      9.00804         0.000035     -0.000853      0.001524
      8.61804      0.49633      6.43432        -0.002348      0.002417      0.002753
      2.36943     -3.11130      1.28686        -0.000628     -0.003575     -0.003076
      2.36943      3.11130      6.43432        -0.001579      0.001109      0.003798
      8.61804     -0.49633      1.28686        -0.000546     -0.000061     -0.000803
      7.75836      7.21527      6.43432         0.003794     -0.006003      0.000273
      7.75836     -7.21527      1.28686         0.001962      0.001247     -0.001915
     10.12779     10.32657      9.00804        -0.001597      0.003512      0.003399
      3.87918      6.71894      3.86059        -0.000858     -0.002716     -0.003849
      3.87918      7.71161      9.00804        -0.000867     -0.000059      0.004594
     10.12779      4.10397      3.86059         0.000210     -0.000193     -0.001246
      4.73886     14.43054      9.00804         0.001975     -0.005777      0.000973
      4.73886     -0.00000      3.86059         0.001271      0.000442     -0.002486
      6.24861     10.81143      7.70480         0.000162      0.046363      0.071751
      6.24861     -3.60764      2.57373        -0.000114     -0.002593     -0.003543
      0.00000      0.00000      0.00000         0.000423     -0.000327     -0.001248
      6.24861      3.60764      5.14745         0.000511     -0.000025     -0.001842
      7.64587     12.53969      9.28433        -0.007409     -0.011555     -0.012943
      7.64587     -1.89085      4.13688         0.002389      0.002826      0.002479
      7.03676      8.75446      9.28433         0.000892     -0.005124     -0.005278
      7.03676     -5.67609      4.13688         0.001602     -0.000960      0.001307
      4.06320     11.17458      9.28433         0.006395     -0.005485     -0.010063
      4.06320     -3.25597      4.13688        -0.002528      0.000356      0.001988
      7.03676     -1.53918      8.73175         0.000738      0.000639     -0.001578
      7.03676      5.67609      3.58430         0.001121      0.002253      0.001070
      1.39726      5.49849      8.73175         0.000256      0.000391     -0.000972
      7.64587      1.89085      3.58430         0.000644     -0.002681     -0.000373
     10.31181      6.86360      8.73175        -0.002490      0.000895     -0.001442
      4.06320      3.25597      3.58430        -0.002081      0.000450      0.000419
      4.85135      9.10612      6.15803        -0.010028     -0.017238     -0.016420
      4.85135     -5.32442      1.01057         0.001402     -0.001099      0.000808
      5.46046     12.89136      6.15803        -0.001817     -0.002429     -0.006938
      5.46046     -1.53918      1.01057        -0.001205      0.001677     -0.000161
      8.43402     10.47124      6.15803         0.011223     -0.004454     -0.012444
      8.43402     -3.95930      1.01057         0.001107      0.001707      0.000523
      5.46046      1.53918      6.71061        -0.002273     -0.002234      0.000102
      5.46046      8.75446      1.56315        -0.002173     -0.000789      0.002939
      4.85135      5.32442      6.71061        -0.000642      0.004540      0.000825
     11.09996      1.71678      1.56315        -0.000325      0.001691      0.001648
      8.43402      3.95930      6.71061         0.001541     -0.000325      0.000332
      2.18541      0.35167      1.56315         0.002101     -0.001001      0.002393
 -----------------------------------------------------------------------------------
    total drift:                               -0.000540     -0.000152      0.002052
```

## Frequencies at the wave vectors that the supercell holds, in THz

(0.500, 0.500, 0.500): 1.26 1.26 1.31 1.31 1.31 1.31 1.47 1.47 1.48 1.48 1.48 1.48 2.14 2.14 2.14 2.14 2.24 2.24 2.24 2.24 2.26 2.26 2.62 2.62 2.62 2.62 2.66 2.66 2.70 2.70 2.75 2.75 2.75 2.75 2.97 2.97 2.97 2.97 3.00 3.00 3.27 3.27 3.27 3.27 3.55 3.55 3.56 3.56 3.56 3.56 3.91 3.91 4.02 4.02 4.02 4.02 4.34 4.34 4.72 4.72 5.18 5.18 5.18 5.18 5.61 5.61

Further known sources of error: the phonons' missing dipole–dipole term.
